# Excerpts of the magnetic runs: V2Fe5Te2S8 (part 2 of 4)

These runs are our DFT code's, and start from VASP's structure. Unless another functional is named they are based on r²SCAN, with a Hubbard U where the polymorph has one.

The nominal charges in V2Fe5Te2S8 are V +5, Fe +2, Te -2 and S -2.



Occupation-matrix control in r²SCAN+U, polymorph S604, V with 0 electrons: 1 of 1 starts converged (the shell has 1 high-spin filling), and the lowest 1 are listed. Heights are counted from the state that the search began with, which lies below them all
start           above lowest (eV an ion)  gap (eV)  moments (μB)
↑ none, ↓ none  0.1280                    0.00      S |m| 0.03 to 0.18 V |m| 1.91 to 2.37 Fe |m| 3.58 to 3.62

Occupation-matrix control in r²SCAN+U, polymorph S604, Fe with 6 electrons: 9 of 9 starts converged (the shell has 5 high-spin fillings), and the lowest 9 are listed. Heights are counted from the state that the search began with, which lies below them all
start                         above lowest (eV an ion)  gap (eV)  moments (μB)
↑ z2 xz yz x2-y2 xy, ↓ x2-y2  0.0434                    0.00      S |m| 0.05 to 0.20 V |m| 1.99 to 2.32 Fe |m| 3.58 to 3.62
↑ z2 xz yz x2-y2 xy, ↓ xy     0.0442                    0.00      S |m| 0.05 to 0.20 V |m| 1.99 to 2.32 Fe |m| 3.58 to 3.62
↑ z2 xz yz x2-y2 xy, ↓ yz     0.0445                    0.00      S |m| 0.05 to 0.20 V |m| 1.99 to 2.32 Fe |m| 3.58 to 3.62
↑ z2 xz yz x2-y2 xy, ↓ xz     0.0445                    0.00      S |m| 0.05 to 0.20 V |m| 1.99 to 2.32 Fe |m| 3.58 to 3.62
↑ z2 xz yz x2-y2 xy, ↓ z2     0.0464                    0.00      S |m| 0.05 to 0.20 V |m| 1.99 to 2.32 Fe |m| 3.58 to 3.63
↑ z2 xz yz, ↓ z2 xz yz        0.5992                    0.00      S |m| 0.00 to 0.19 V |m| 1.93 to 2.27 Fe |m| 0.02 to 3.54
↑ z2 xz yz xy, ↓ yz xy        0.6989                    0.00      S |m| 0.02 to 0.21 V |m| 1.98 to 2.31 Fe |m| 2.00 to 3.58
↑ z2 xz yz xy, ↓ xz yz        0.7036                    0.00      S |m| 0.00 to 0.21 V |m| 1.98 to 2.30 Fe |m| 2.03 to 3.58
↑ xz yz xy, ↓ xz yz xy        0.9994                    0.00      S |m| 0.00 to 0.19 V |m| 1.95 to 2.26 Fe |m| 0.00 to 0.02

U-ramping in r²SCAN+U, polymorph S604
share of U  E (eV)        gap (eV)
0           -99017.29064  0.0
0.1         -99014.40349  0.0
0.2         -99011.80297  0.0
0.4         -99007.1176   0.0
0.6         -99002.86382  0.0
0.8         -98998.91239  0.0
1           -98995.20088  0.0

The routes to the ground state at that U, polymorph S604. Each is named for its start, which the run is free to leave. The fillings tried have the nominal charge's count of electrons, or one within an electron of it. Where none of them beat the state that the search began with, an element's lowest filling is that state's
route                          E (eV)        gap (eV)  moments (μB)
lowest of all                  -98996.24436  0.0       S |m| 0.00 to 0.13 V -2.33,-2.00,-1.93,-1.87 Fe |m| 3.51 to 3.60
each element's lowest filling  -98995.52555  0.0       S |m| 0.05 to 0.20 V +1.99,+1.99,+2.32,+2.32 Fe |m| 3.58 to 3.62
Our code's search              -98996.24436  0.0       S |m| 0.00 to 0.13 V -2.33,-2.00,-1.93,-1.87 Fe |m| 3.51 to 3.60
U-ramping                      -98995.20088  0.0       S |m| 0.04 to 0.17 V +1.93,+1.93,+1.90,+1.90 Fe |m| 3.48 to 3.62

Unlike fillings after relaxation of the cell and atoms in r²SCAN+U+D4, polymorph S604. The spin orders are calculated on filling 3
state      atoms  volume (Å³ an atom)  space group  E (eV)        gap (eV)  moments (μB)
filling 1  34     19.52                P1           -99002.9839   0.0       S |m| 0.01 to 0.25 V +2.49,+2.49,+2.02,+2.02 Fe |m| 3.63 to 3.65
filling 2  34     19.486               P1           -99002.93143  0.0       S |m| 0.02 to 0.25 V +2.49,+2.49,+2.03,+2.03 Fe |m| 3.62 to 3.66
filling 3  34     19.71                P1           -99003.41006  0.0       S |m| 0.02 to 0.15 V +2.04,+2.51,+2.51,+2.04 Fe |m| 3.64 to 3.66

The same in HSE06+D4, polymorph S604
state      E (eV)        gap (eV)  moments (μB)
filling 3  -98849.67527  0.0       S |m| 0.05 to 0.20 V +1.85,+2.40,+2.43,+1.89 Fe |m| 3.61 to 3.63
filling 1  -98849.55756  0.0       S |m| 0.07 to 0.19 V +2.25,+2.25,+1.81,+1.81 Fe |m| 3.60 to 3.63
filling 2  -98849.62166  0.0       S |m| 0.07 to 0.20 V +2.26,+2.26,+1.82,+1.82 Fe |m| 3.61 to 3.63

The primitive cell to which the supercells and wavevectors below refer, and its spins, polymorph S604
a =   3.6424   0.0347  -0.0451  (Å; length 3.643)
b =   0.0610   6.3257   0.0817  (Å; length 6.327)
c =  -0.2712   2.4820  29.1237  (Å; length 29.231)
element  fractional position   moment (μB)
V        0.6855 0.8433 0.8090  +2.04
V        0.5544 0.7775 0.1878  +2.50
V        0.1917 0.3305 0.8099  +2.51
V        0.0653 0.2485 0.1918  +2.04
Fe       0.6684 0.8896 0.7033  +3.64
Fe       0.5839 0.7181 0.2942  +3.64
Fe       0.6483 0.9490 0.6017  +3.66
Fe       0.6164 0.6853 0.3976  +3.65
Fe       0.6325 0.6588 0.5002  +3.65
Fe       0.1687 0.3900 0.7042  +3.65
Fe       0.0839 0.2246 0.2970  +3.64
Fe       0.1533 0.4473 0.6017  +3.66
Fe       0.1135 0.1861 0.3980  +3.66
Fe       0.1368 0.1586 0.5002  +3.65


The order that is called the lowest from here on, polymorph S604
ududuudduuuddu in 100/010/001


Our DFT code, HSE06, polymorph S604, the lowest order, run in supercell 100/010/001
Crystal: 34 atoms, lattice volume = 670.152 Å³
Magnetization: 7.8333 μB (189.9167 up, 182.0833 down)
Absolute magnetization: 48.4435 μB (∫|ρ↑−ρ↓|, with the PAW one-centre terms)
E sigma→0 (E₀):  -98838.205625 eV

Our DFT code, HSE06, polymorph S604, a rival (uuuuuudduuuddu in 100/010/001), run in supercell 100/010/001
Crystal: 34 atoms, lattice volume = 670.152 Å³
Magnetization: 17.5000 μB (194.7500 up, 177.2500 down)
Absolute magnetization: 48.8283 μB (∫|ρ↑−ρ↓|, with the PAW one-centre terms)
E sigma→0 (E₀):  -98838.128330 eV


No Monte Carlo for polymorph S604, as the fit doesn't determine the couplings: it misses an order that is left out by over two fifths of the rms energy
range of the orders' energies, a spin, over k_B (K): 483

The lowest order after its own relaxation in r²SCAN+U+D4, polymorph S604
state         atoms  volume (Å³ an atom)  space group  E (eV)        gap (eV)  moments (μB)
lowest order  34     19.534               P1           -99003.92665  0.0       S |m| 0.00 to 0.14 V +2.03,-2.47,+2.50,-1.98 Fe |m| 3.56 to 3.61



Our DFT code, the lowest of the runs with spin–orbit coupling, polymorph S604. Fully relativistic potentials give this energy a zero of its own.
  R²SCAN+U gives a shell that isn't half full too little orbital moment, in an f shell by several times, so its orbital and total
  moments here are unreliable
Magnetization: |M| = 7.9949 μB,  M = (+5.6502, +5.6563, -0.0009) μB
E sigma→0 (E₀):  -98932.695484 eV
--- Hubbard shell moments (per corrected site; Tr N in electrons; μ in μ_B) ---
  shell 0 (V): Tr N=3.3782  μ_S=(+1.6743, +1.6743, +0.0003)  μ_L=(-0.0287, -0.0193, -0.0038)  μ=(+1.6456, +1.6549, -0.0035)
  shell 1 (V): Tr N=3.5731  μ_S=(-2.0697, -2.0698, -0.0001)  μ_L=(+0.0238, +0.0193, +0.0001)  μ=(-2.0459, -2.0504, +0.0001)
  shell 2 (V): Tr N=3.5825  μ_S=(+2.1014, +2.1012, -0.0002)  μ_L=(-0.0238, -0.0193, -0.0003)  μ=(+2.0776, +2.0819, -0.0005)
  shell 3 (V): Tr N=3.4020  μ_S=(-1.6505, -1.6500, -0.0000)  μ_L=(+0.0222, +0.0227, +0.0052)  μ=(-1.6284, -1.6273, +0.0051)
  shell 4 (Fe): Tr N=6.2747  μ_S=(+2.6007, +2.6010, -0.0000)  μ_L=(+0.0275, +0.0398, -0.0051)  μ=(+2.6282, +2.6408, -0.0051)
  (the other shells' lines are left out)

On the structure relaxed in HSE06+D4, polymorph S604 (34 atoms, P1, 17.206 Å³ an atom). The gaps are between the points of a coarse k-mesh, and so are upper limits
method and order          E (eV)        gap (eV)  net moment (μB)  moments (μB)
HSE06+D4, lowest order    -98849.69273  0.0       7.33             V +1.73,-1.76,+1.92,-2.13 Fe |m| 3.27 to 3.43
HSE06+D4, parallel spins  -98843.97768  0.0       25.33            S |m| 0.00 to 0.12 V +1.72,+1.86,+1.89,+2.20 Fe |m| 0.05 to 3.50
runs in which some moments turned over or changed size, to under a third, and which so ended in another state than they started in: that relaxation; the second row
runs in which an ion fell to a lower spin than it had in that relaxation, so that their energies don't compare spin orders: the second row

The lowest order's own cell after that relaxation, and its moments over 0.3 μB, polymorph S604. Some moments turned over or were lost in that relaxation, so this is no longer the lowest order
a =   3.3609   0.0627   0.0093  (Å; length 3.361)
b =   0.1052   6.1871  -0.0488  (Å; length 6.188)
c =   0.2032   1.8287  28.1280  (Å; length 28.188)
element  fractional position   moment (μB)
V        0.6203 0.8552 0.8001  +1.72
V        0.5754 0.7264 0.1897  -1.75
V        0.1216 0.3497 0.8002  +1.88
V        0.1199 0.1917 0.1962  -2.13
Fe       0.5800 0.6625 0.2984  +3.44
Fe       0.6967 0.9922 0.6039  -1.96
Fe       0.6044 0.6621 0.4028  -1.90
Fe       0.6348 0.7025 0.5020  +1.92
Fe       0.1535 0.4015 0.6988  +1.95
Fe       0.1046 0.1759 0.2970  +3.40
Fe       0.1913 0.5061 0.6015  -1.93
Fe       0.1049 0.1646 0.4013  -3.42

Starting structure, polymorph S611, from a relaxation in r²SCAN+rVV10 that didn't meet its tolerances
atoms  volume (Å³ an atom)
34     17.972

Our DFT code, linear response in r²SCAN+U, polymorph S611, in a first state, with U in = Fe 4.0 eV, V 4.0 eV, cell repeated 2×1×1
Crystal: 68 atoms, lattice volume = 1222.108 Å³
The response gave no U.

Our DFT code, linear response in r²SCAN+U, polymorph S611, in the lowest state of an earlier search, with U in = Fe 4.0 eV, V 4.0 eV, cell repeated 2×1×1
Crystal: 68 atoms, lattice volume = 1222.108 Å³
The response gave no U.

Mean energy of the shell's filled levels (eV), polymorph S611, and the U at which r²SCAN+U meets HSE06: U in + (HSE06 − at U in) / (at U in + 1 − at U in)
element  measured from                      HSE06   at U in  at U in + 1  U (eV)
Fe       the mean of the filled S p levels  -0.785  -1.987   -2.615       2.09
V        the mean of the filled S p levels  0.948   0.512    0.275        2.16

Our DFT code, linear response in r²SCAN+U, polymorph S611, in the lowest state of the search below, with U in = Fe 2.09 eV, V 2.16 eV, cell repeated 2×1×1
Crystal: 68 atoms, lattice volume = 1222.108 Å³
The response gave no U.

Mean energy of the shell's filled levels (eV), polymorph S611, and the U at which r²SCAN+U meets HSE06: U in + (HSE06 − at U in) / (at U in + 1 − at U in)
element  measured from                      HSE06   at U in  at U in + 1  U (eV)
Fe       the mean of the filled S p levels  -0.676  -0.713   -1.421       2.04
V        the mean of the filled S p levels  0.706   0.744    0.648        none

U by element, polymorph S611. The U used comes from the state before the last search, as the mean over that element's sites, and the last column is how far it moves when recalculated in that search's lowest state
element  U used (eV)  from              change (eV)
Fe       2.09         matched to HSE06  -0.05
V        2.16         matched to HSE06  no usable value

Occupation-matrix control in r²SCAN+U, polymorph S611, V with 0 electrons: 1 of 1 starts converged (the shell has 1 high-spin filling), and the lowest 1 are listed. Heights are counted from the state that the search began with, which lies below them all
start           above lowest (eV an ion)  gap (eV)  moments (μB)
↑ none, ↓ none  0.0001                    0.00      S |m| 0.09 to 0.23 V |m| 1.76 to 1.92 Fe |m| 3.41 to 3.56

Occupation-matrix control in r²SCAN+U, polymorph S611, Fe with 6 electrons: 7 of 9 starts converged (the shell has 5 high-spin fillings), and the lowest 7 are listed. Heights are counted from the state that the search began with, which lies below them all
start                         above lowest (eV an ion)  gap (eV)  moments (μB)
↑ z2 xz yz x2-y2 xy, ↓ x2-y2  0.0402                    0.00      S |m| 0.06 to 0.23 V |m| 1.85 to 2.02 Fe |m| 3.47 to 3.55
↑ z2 xz yz x2-y2 xy, ↓ xy     0.0429                    0.00      S |m| 0.06 to 0.23 V |m| 1.84 to 1.99 Fe |m| 3.45 to 3.55
↑ z2 xz yz x2-y2 xy, ↓ z2     0.0431                    0.00      S |m| 0.06 to 0.23 V |m| 1.85 to 2.01 Fe |m| 3.47 to 3.56
↑ z2 xz yz x2-y2 xy, ↓ yz     0.0432                    0.00      S |m| 0.06 to 0.23 V |m| 1.84 to 2.00 Fe |m| 3.45 to 3.55
↑ z2 xz yz x2-y2 xy, ↓ xz     0.0440                    0.00      S |m| 0.06 to 0.23 V |m| 1.85 to 2.02 Fe |m| 3.47 to 3.57
↑ z2 xz yz xy, ↓ xz yz        0.0447                    0.00      S |m| 0.06 to 0.23 V |m| 1.83 to 1.99 Fe |m| 3.45 to 3.56
↑ xz yz x2-y2 xy, ↓ xz yz     0.0453                    0.00      S |m| 0.06 to 0.23 V |m| 1.81 to 1.82 Fe |m| 3.42 to 3.55

U-ramping in r²SCAN+U, polymorph S611
share of U  E (eV)        gap (eV)
0           -99017.07895  0.0
0.1         -99015.59174  0.0
0.2         -99014.20366  0.0
0.4         -99011.6345   0.0
0.6         -99009.25514  0.0
0.8         -99007.01762  0.0
1           -99004.88923  0.0

The routes to the ground state at that U, polymorph S611. Each is named for its start, which the run is free to leave. The fillings tried have the nominal charge's count of electrons, or one within an electron of it. Where none of them beat the state that the search began with, an element's lowest filling is that state's
route                          E (eV)        gap (eV)  moments (μB)
lowest of all                  -99005.60635  0.0       V +1.96,+1.73,-1.73,-1.88 Fe |m| 3.38 to 3.47
each element's lowest filling  -99004.92156  0.0       S |m| 0.05 to 0.23 V +1.85,+2.01,+2.01,+1.85 Fe |m| 3.47 to 3.57
Our code's search              -99005.60635  0.0       V +1.96,+1.73,-1.73,-1.88 Fe |m| 3.38 to 3.47
U-ramping                      -99004.88923  0.0       S |m| 0.06 to 0.23 V +1.81,+1.82,+1.82,+1.81 Fe |m| 3.42 to 3.55

Unlike fillings after relaxation of the cell and atoms in r²SCAN+U+D4, polymorph S611. The spin orders are calculated on filling 1
state      atoms  volume (Å³ an atom)  space group  E (eV)        gap (eV)  moments (μB)
filling 1  34     19.19                P1           -99011.5647   0.0       S |m| 0.07 to 0.21 V +2.06,+1.87,+1.86,+2.03 Fe |m| 3.56 to 3.60
filling 2  34     19.191               P1           -99011.56138  0.0       S |m| 0.07 to 0.21 V +2.06,+1.87,+1.86,+2.03 Fe |m| 3.56 to 3.61

The primitive cell to which the supercells and wavevectors below refer, and its spins, polymorph S611
a =   3.5644   0.0001  -0.0002  (Å; length 3.564)
b =   0.0001   6.3044  -0.0102  (Å; length 6.304)
c =  -1.0902  -2.2403  29.0393  (Å; length 29.146)
element  fractional position   moment (μB)
V        0.0134 0.6979 0.8064  +2.06
V        0.3220 0.3279 0.1917  +1.88
V        0.5108 0.2004 0.8062  +1.86
V        0.8251 0.8268 0.1945  +2.03
Fe       0.9799 0.6595 0.7017  +3.57
Fe       0.3573 0.3579 0.2972  +3.56
Fe       0.4507 0.1171 0.6008  +3.59
Fe       0.3941 0.3906 0.3985  +3.58
Fe       0.4197 0.4164 0.4996  +3.60
Fe       0.4791 0.1573 0.7016  +3.57
Fe       0.8534 0.8570 0.2981  +3.57
Fe       0.9451 0.6170 0.6009  +3.59
Fe       0.8789 0.8910 0.3987  +3.58
Fe       0.9142 0.9163 0.4996  +3.60

Collinear spin orders in r²SCAN+U, polymorph S611: the lowest 14 of 32, each against parallel spins in its own supercell (rows of the matrix on the primitive cell)
supercell    spins           above parallel (meV a primitive cell)  gap (eV)
100/010/001  uuuudduuddduud  -1037.466                              0.00
100/010/001  uuuuuudduuuddu  -867.384                               0.00
100/010/001  ududduuddduudd  -857.938                               0.00
100/010/001  ududduududuudu  -834.646                               0.00
100/010/001  udududduuudduu  -684.596                               0.00
100/010/001  uuuudduuudduuu  -663.786                               0.00
100/010/001  uuuuddudduuduu  -661.208                               0.00
100/010/001  uduuuddduudddu  -631.391                               0.00
100/010/001  ududdddduuuudd  -621.504                               0.00
100/010/001  uuuuddduuuuudd  -604.286                               0.00
100/010/001  ududddudduuuuu  -547.245                               0.00
100/010/001  udduduuududddu  -532.866                               0.00
100/010/001  ududdduuduuudu  -514.009                               0.00
100/010/001  ududuududddddu  -497.120                               0.00

The order that is called the lowest from here on, polymorph S611
uuuudduuddduud in 100/010/001

Heisenberg fit, E = −Σ J s·s′ over pairs of unit spins within 11.75 Å, polymorph S611: 32 orders, rms energy 535.141 meV, rms miss of an order that is left out 18.751 meV
pair   distance (Å)  pairs a cell  J (meV)         error (meV)
Fe–Fe  2.92–2.94     6             -9.022          2.224
Fe–Fe  3.56–3.65     36            1.776           0.637
Fe–Fe  4.59–4.72     36            -6.633          0.396
Fe–Fe  5.08–5.12     6             -18.154         0.531
Fe–Fe  5.85–5.88     2             -1.059          1.252
Fe–Fe  6.16–6.30     54            -0.765          0.632
Fe–Fe  6.80–6.99     46            -0.946          0.339
Fe–Fe  7.02–7.22     21            -0.234          0.374
Fe–Fe  7.22–7.24     23            not determined
Fe–Fe  7.69–7.88     36            not determined
Fe–Fe  7.97–8.15     36            not determined
Fe–Fe  8.49–8.67     11            not determined
Fe–Fe  8.69–8.77     5             not determined
Fe–Fe  8.92–9.09     14            not determined
Fe–Fe  9.22–9.40     14            not determined
Fe–Fe  9.42–9.62     84            not determined
Fe–Fe  9.63–9.76     22            not determined
Fe–Fe  9.84–10.04    58            not determined
Fe–Fe  10.04–10.23   23            not determined
Fe–Fe  10.25–10.44   24            not determined
Fe–Fe  10.45–10.48   3             not determined
Fe–Fe  10.68–10.88   52            not determined
Fe–Fe  10.89–11.08   15            not determined
Fe–Fe  11.09–11.29   44            not determined
Fe–Fe  11.29–11.46   21            not determined
Fe–Fe  11.51–11.63   24            not determined
Fe–V   3.01–3.06     4             -10.930         2.266
Fe–V   4.66–4.80     24            -1.802          0.349
Fe–V   5.93–6.00     4             0.371           0.949
Fe–V   6.87–7.06     48            0.187           0.267
Fe–V   7.73–7.91     24            not determined
Fe–V   8.54–8.72     23            not determined
Fe–V   8.76–8.94     3             not determined
Fe–V   9.14–9.33     15            not determined
Fe–V   9.34–9.53     17            not determined
Fe–V   9.55–9.70     10            not determined
Fe–V   9.81–10.00    33            not determined
Fe–V   10.01–10.16   21            not determined
Fe–V   10.44–10.49   12            not determined
Fe–V   10.78–10.95   11            not determined
Fe–V   11.02–11.22   31            not determined
Fe–V   11.23–11.43   48            not determined
Fe–V   11.43–11.62   12            not determined
Fe–V   11.63–11.71   6             not determined
V–V    3.56–3.64     12            7.525           1.700
V–V    6.19–6.30     12            not determined
V–V    7.13–7.24     12            not determined
V–V    9.44–9.64     22            not determined
V–V    9.64–9.64     2             not determined
V–V    10.69–10.88   12            not determined
V–V    11.25–11.32   2             not determined
V–V    11.46–11.66   4             not determined
V–V    11.70–11.70   1             not determined




Classical Monte Carlo on the fitted couplings, without anisotropy, polymorph S611. Those that aren't determined keep the damped fit's own values. The order parameter m is the root of the spins' share in their strongest wavevector, and the other columns are the largest cell's. χ is from the net moment's mean square with nothing subtracted, so in a cell with a net moment it grows with the cell
T (K)  m, 896 spins  m, 1680 spins  m, 3584 spins  C (k_B a spin)  χ (μB/T a spin)  net moment / saturation  wavevector
23.2   0.915         0.730          0.907          0.96            0.0814           0.016                    0 0 0
30.9   0.777         0.951          0.889          0.81            0.0628           0.016                    0 0 0
41     0.736         0.812          0.732          1.05            0.035            0.013                    0 0 0
50.6   0.827         0.871          0.897          0.94            0.0433           0.017                    0 0 0
67.2   0.721         0.739          0.790          1.13            0.0161           0.011                    0 0 0.5
83.1   0.772         0.785          0.783          1.22            0.0244           0.016                    0 0 0
110    0.719         0.751          0.709          0.97            0.0091           0.011                    0 0 0.5
146    0.677         0.694          0.621          1.14            0.00999          0.013                    0 0 0
181    0.620         0.607          0.581          1.12            0.00807          0.013                    0 0 0
240    0.475         0.452          0.470          1.69            0.00413          0.010                    0 0 0
300    0.276         0.223          0.167          1.14            0.0036           0.011                    0 0 0
394    0.212         0.162          0.117          0.20            0.00327          0.012                    0.062 0 0.5
523    0.207         0.155          0.109          0.08            0.00307          0.013                    0.062 0 0.5

Peaks in that Monte Carlo, polymorph S611
spins  peak of m's variance (K)  maximum of smoothed C (K)  its height (k_B a spin)
896    44.17                     258                        1.81
1680   147.99                    258                        1.69
3584   76.56                     240                        1.69
peak of m's variance for 8 sets of couplings drawn from the fit's errors, each cooled through half as many temperatures, 896 spins (K): 95.22, 113.68, 117.37, 106.46, 187.26, 125.34, 113.19, 61.77
their standard deviation (K): 35.13
m at the lowest temperature (2 K), from the smallest cell to the largest: 0.943, 0.892, 0.997
the largest cell's strongest wavevector at the 32 temperatures below the peak: 0 0 0 at 29; 0 0 0.5 at 3
its highest m there: 0.997
changes of that wavevector where m > 0.7: 33.12–35.55 K, [0.0, 0.0, 0.0] to [0.0, 0.0, 0.5]; 35.55–38.16 K, [0.0, 0.0, 0.5] to [0.0, 0.0, 0.0]; 62.61–67.2 K, [0.0, 0.0, 0.0] to [0.0, 0.0, 0.5]
m stays large well above the peak of its variance, so that peak may lie below the temperature at which the order is lost

The lowest order after its own relaxation in r²SCAN+U+D4, polymorph S611
state         atoms  volume (Å³ an atom)  space group  E (eV)        gap (eV)  moments (μB)
lowest order  34     18.863               P1           -99012.67485  0.0       S |m| 0.00 to 0.11 V +1.98,+1.81,+1.79,+1.96 Fe |m| 3.45 to 3.48



Our DFT code, the lowest of the runs with spin–orbit coupling, polymorph S611. Fully relativistic potentials give this energy a zero of its own.
  R²SCAN+U gives a shell that isn't half full too little orbital moment, in an f shell by several times, so its orbital and total
  moments here are unreliable
Magnetization: |M| = 0.5595 μB,  M = (+0.5595, -0.0022, +0.0063) μB
E sigma→0 (E₀):  -98941.275653 eV
--- Hubbard shell moments (per corrected site; Tr N in electrons; μ in μ_B) ---
  shell 0 (V): Tr N=3.5768  μ_S=(+2.3236, -0.0001, -0.0001)  μ_L=(-0.0356, +0.0009, -0.0003)  μ=(+2.2881, +0.0008, -0.0004)
  shell 1 (V): Tr N=3.5201  μ_S=(+2.1444, -0.0001, +0.0000)  μ_L=(-0.0369, +0.0013, -0.0009)  μ=(+2.1075, +0.0012, -0.0009)
  shell 2 (V): Tr N=3.5219  μ_S=(+2.1414, -0.0000, -0.0000)  μ_L=(-0.0362, +0.0011, +0.0003)  μ=(+2.1052, +0.0011, +0.0003)
  shell 3 (V): Tr N=3.5800  μ_S=(+2.3419, +0.0001, +0.0000)  μ_L=(-0.0338, +0.0004, +0.0005)  μ=(+2.3081, +0.0005, +0.0006)
  shell 4 (Fe): Tr N=6.3902  μ_S=(-3.5321, -0.0000, +0.0003)  μ_L=(-0.0580, +0.0004, +0.0067)  μ=(-3.5902, +0.0004, +0.0070)
  (the other shells' lines are left out)

On the structure relaxed in HSE06+D4, polymorph S611 (34 atoms, P1, 17.971 Å³ an atom). The gaps are between the points of a coarse k-mesh, and so are upper limits
method and order          E (eV)        gap (eV)  net moment (μB)  moments (μB)
HSE06+D4, lowest order    -98845.23842  0.0       8.67             S |m| 0.00 to 0.10 V +1.85,+1.76,+1.73,+1.90 Fe |m| 0.01 to 3.48
HSE06+D4, parallel spins  -98851.38362  0.0       48.0             S |m| 0.03 to 0.22 V +1.73,+1.78,+1.75,+1.93 Fe |m| 3.46 to 3.60
runs in which some moments turned over or changed size, to under a third, and which so ended in another state than they started in: the first row
runs in which an ion fell to a lower spin than it had in that relaxation, so that their energies don't compare spin orders: the first row

The lowest order's own cell after that relaxation, and its moments over 0.3 μB, polymorph S611
a =   3.4339   0.0006   0.0550  (Å; length 3.434)
b =   0.0012   6.1780  -0.0053  (Å; length 6.178)
c =  -0.5894  -2.1729  28.7933  (Å; length 28.881)
element  fractional position   moment (μB)
V        0.8930 0.7034 0.8084  +1.81
V        0.3714 0.3196 0.1894  +1.81
V        0.3952 0.2017 0.8107  +1.73
V        0.8748 0.8237 0.1897  +1.81
Fe       0.8880 0.6582 0.7041  -3.45
Fe       0.3745 0.3504 0.2940  -3.45
Fe       0.3839 0.1270 0.6012  +3.46
Fe       0.3839 0.3914 0.3975  +3.45
Fe       0.3860 0.4263 0.4992  -3.46
Fe       0.3946 0.1619 0.7037  -3.46
Fe       0.8800 0.8488 0.2943  -3.45
Fe       0.8938 0.6270 0.6005  +3.46
Fe       0.8777 0.8922 0.3976  +3.45
Fe       0.8838 0.9266 0.4991  -3.46

Our DFT code, HSE06+D4, polymorph S611: the lowest order once more, with slower mixing, since none of the final hybrid runs ended in it. It is on the structure that r²SCAN+U+D4 relaxed, at 500 eV and on a 3×2×1 k-mesh
Crystal: 34 atoms, lattice volume = 641.343 Å³
Magnetization: 0.3333 μB (186.1667 up, 185.8333 down)
Absolute magnetization: 46.4897 μB (∫|ρ↑−ρ↓|, with the PAW one-centre terms)
E sigma→0 (E₀):  -98852.358329 eV
gap on that mesh (eV): 0.000
element  moment in r²SCAN+U (μB)  in HSE06 (μB)
V        +1.99                    +1.77
V        +1.81                    +1.76
V        +1.79                    +1.75
V        +1.96                    +1.89
Fe       -3.48                    -3.52
Fe       -3.47                    -3.50
Fe       +3.46                    +3.49
Fe       +3.45                    +3.49
Fe       -3.46                    -3.49
Fe       -3.48                    -3.52
Fe       -3.46                    -3.47
Fe       +3.46                    +3.49
Fe       +3.45                    +3.48
Fe       -3.46                    -3.49
this energy is below that of the earlier row "HSE06+D4, lowest order", so that run had converged to an excited state, and isn't the hybrid's ground state

Starting structure, polymorph S613, from a relaxation in r²SCAN+rVV10 that didn't meet its tolerances
atoms  volume (Å³ an atom)
34     17.820

Our DFT code, linear response in r²SCAN+U, polymorph S613, in a first state, with U in = Fe 4.0 eV, V 4.0 eV, cell repeated 2×1×1
Crystal: 68 atoms, lattice volume = 1211.757 Å³
The response gave no U.

Our DFT code, linear response in r²SCAN+U, polymorph S613, in the lowest state of the search below, with U in = Fe 4.0 eV, V 4.0 eV, cell repeated 2×1×1
Crystal: 68 atoms, lattice volume = 1211.757 Å³
The response gave no U.

U by element, polymorph S613. The U used comes from the state before the last search, as the mean over that element's sites, and the last column is how far it moves when recalculated in that search's lowest state
element  U used (eV)  from                           change (eV)
Fe       4.0          not calculated: a trial value  no usable value
V        4.0          not calculated: a trial value  no usable value

Occupation-matrix control in r²SCAN+U, polymorph S613, V with 0 electrons: 1 of 1 starts converged (the shell has 1 high-spin filling), and the lowest 1 are listed
start           above lowest (eV an ion)  gap (eV)  moments (μB)
↑ none, ↓ none  0.0000                    0.00      S |m| 0.10 to 0.20 V |m| 1.82 to 2.28 Fe |m| 3.46 to 3.61

Occupation-matrix control in r²SCAN+U, polymorph S613, Fe with 6 electrons: 8 of 9 starts converged (the shell has 5 high-spin fillings), and the lowest 8 are listed. Heights are counted from the state that the search began with, which lies below them all
start                         above lowest (eV an ion)  gap (eV)  moments (μB)
↑ z2 xz yz x2-y2 xy, ↓ z2     0.0165                    0.00      S |m| 0.06 to 0.20 V |m| 1.90 to 2.34 Fe |m| 3.50 to 3.60
↑ z2 xz yz x2-y2 xy, ↓ yz     0.0178                    0.00      S |m| 0.06 to 0.20 V |m| 1.89 to 2.34 Fe |m| 3.50 to 3.60
↑ z2 xz yz x2-y2 xy, ↓ xz     0.0186                    0.00      S |m| 0.06 to 0.20 V |m| 1.90 to 2.34 Fe |m| 3.50 to 3.60
↑ z2 xz yz x2-y2 xy, ↓ x2-y2  0.0197                    0.00      S |m| 0.06 to 0.20 V |m| 1.90 to 2.34 Fe |m| 3.51 to 3.60
↑ z2 xz yz x2-y2 xy, ↓ xy     0.0200                    0.00      S |m| 0.06 to 0.20 V |m| 1.90 to 2.34 Fe |m| 3.48 to 3.61
↑ z2 xz yz xy, ↓ xz xy        0.7135                    0.00      S |m| 0.00 to 0.22 V |m| 1.86 to 2.28 Fe |m| 2.00 to 3.49
↑ z2 xz yz xy, ↓ yz xy        0.8915                    0.00      S |m| 0.09 to 0.29 V |m| 1.85 to 2.28 Fe |m| 2.01 to 2.32
↑ xz yz xy, ↓ xz yz xy        0.9518                    0.00      S |m| 0.00 to 0.15 V |m| 1.87 to 2.30 Fe |m| 0.00 to 0.04
